# Excerpts of the magnetic runs: Li20Zr2Ti

These runs are our DFT code's, and start from VASP's structure. Unless another functional is named they are based on r²SCAN, with a Hubbard U where the polymorph has one.

Li20Zr2Ti is treated as an alloy, with no charges.

Starting structure, polymorph F2 (state F2-4), as r²SCAN+rVV10 relaxed it
atoms  volume (Å³ an atom)
46     20.732

The state that goes on, after relaxation of the cell and atoms in r²SCAN+D4, polymorph F2
state    atoms  volume (Å³ an atom)  space group  E (eV)       gap (eV)  moments (μB)
start 1  46     20.762               P1           -29993.5368  0.0       Zr +0.02,-0.01,+0.10,+0.02

The lowest order after its own relaxation in r²SCAN+D4, polymorph F2
state         atoms  volume (Å³ an atom)  space group  E (eV)        gap (eV)  moments (μB)
lowest order  46     20.726               P1           -29993.29915  0.0       none

On the structure relaxed in r2SCAN+D4, polymorph F2 (46 atoms, P1, 20.726 Å³ an atom). The gaps are between the points of a coarse k-mesh, and so are upper limits
method and order         E (eV)        gap (eV)  net moment (μB)  moments (μB)
r2SCAN+D4, lowest order  -29993.37614  0.0       0.0              none
HSE06+D4, lowest order   -29931.54571  0.0       0.0              none

Our DFT code, polymorph F2: the final runs once more, on the same structure and k-mesh, started with large moments
method     seeded Σ|m| (μB)  largest site moment (μB)  net moment (μB)  gap (eV)  E (eV)       above the earlier run (meV a cell)
r2SCAN+D4  2.0               0.33                      0.77             0.000     -29993.3843  -8
HSE06+D4   2.0               0.75                      0.25             0.000     -29931.5878  -42
a run that keeps moments and lies lower shows that the earlier one without any was an excited state. The structure wasn't relaxed again

Starting structure, polymorph F3 (state F3-4), from a relaxation in r²SCAN+rVV10 that didn't meet its tolerances
atoms  volume (Å³ an atom)
46     20.931

The state that goes on, after relaxation of the cell and atoms in r²SCAN+D4, polymorph F3
state    atoms  volume (Å³ an atom)  space group  E (eV)       gap (eV)  moments (μB)
start 1  46     20.839               P1           -29993.3051  0.0       Ti +0.93,-0.17 Zr -0.02,+0.03,-0.11,+0.02

The primitive cell to which the supercells and wavevectors below refer, and its spins, polymorph F3
a =   3.0829   0.0292  -0.0194  (Å; length 3.083)
b =  -1.5443   5.6783   0.0129  (Å; length 5.885)
c =  -0.0543   0.6668  54.6213  (Å; length 54.625)
element  fractional position   moment (μB)
Ti       0.5631 0.7321 0.5225  +0.93


The order that is called the lowest from here on, polymorph F3
uu in 100/011/002

Heisenberg fit, E = −Σ J s·s′ over pairs of unit spins within 13.5 Å, polymorph F3: 3 orders, rms energy 24.644 meV, rms miss of an order that is left out 14.335 meV
pair   distance (Å)  pairs a cell  J (meV)         error (meV)
Ti–Ti  3.08–3.08     1             5.720           3.029
Ti–Ti  5.88–5.91     2             6.202           1.748
Ti–Ti  6.17–6.17     1             not determined
Ti–Ti  7.30–7.30     1             not determined
Ti–Ti  7.37–7.37     1             not determined
Ti–Ti  9.25–9.25     1             not determined
Ti–Ti  9.54–9.54     1             not determined
Ti–Ti  9.62–9.62     1             not determined
Ti–Ti  11.39–11.39   1             not determined
Ti–Ti  11.77–11.77   1             not determined
Ti–Ti  11.82–11.82   1             not determined
Ti–Ti  12.15–12.16   1             not determined
Ti–Ti  12.25–12.25   1             not determined
Ti–Ti  12.33–12.33   1             not determined
Ti–Ti  12.90–12.90   1             not determined
Ti–Ti  13.00–13.00   1             not determined




No Monte Carlo for polymorph F3, as the fit doesn't determine the couplings: it has under four orders
range of the orders' energies, a spin, over k_B (K): 296

The lowest order after its own relaxation in r²SCAN+D4, polymorph F3. A supercell has its own k-mesh, so this energy doesn't compare with the primitive cell's
state         atoms  volume (Å³ an atom)  space group  E (eV)        gap (eV)  moments (μB)
lowest order  92     20.921               P1           -59987.13474  0.0       Ti +0.91,-0.17,+0.91,-0.17 Zr -0.03,+0.03,-0.10,+0.01,-0.03,+0.03,-0.10,+0.01


Our DFT code, the lowest of the runs with spin–orbit coupling, polymorph F3. Fully relativistic potentials give this energy a zero of its own
Magnetization: |M| = 1.7760 μB,  M = (+0.0004, +1.2611, +1.2505) μB
E sigma→0 (E₀):  -59942.439119 eV

On the structure relaxed in r2SCAN+D4, polymorph F3 (92 atoms, P1, 20.921 Å³ an atom). The gaps are between the points of a coarse k-mesh, and so are upper limits
method and order         E (eV)        gap (eV)  net moment (μB)  moments (μB)
r2SCAN+D4, lowest order  -59987.03247  0.0       1.95             Ti +0.92,-0.16,+0.92,-0.16 Zr -0.02,+0.03,-0.10,+0.01,-0.02,+0.03,-0.10,+0.01
HSE06+D4, lowest order   -59863.50798  0.0       2.49             Ti +1.19,-0.40,+1.19,-0.40 Zr -0.00,+0.09,-0.13,+0.00,-0.00,+0.09,-0.13,+0.00

The lowest order's own cell after that relaxation, and its moments over 0.3 μB, polymorph F3
a =  -3.0630  -0.0163   0.0170  (Å; length 3.063)
b =  -0.0533  11.3326  -0.0089  (Å; length 11.333)
c =  -1.5491   5.0682 -55.4428  (Å; length 55.695)
element  fractional position   moment (μB)
Ti       0.0600 0.6281 0.4772  +0.91
Ti       0.5600 0.1281 0.4772  +0.91

Starting structure, polymorph S10, from a relaxation in r²SCAN+rVV10 that didn't meet its tolerances
atoms  volume (Å³ an atom)
46     20.847

The state that goes on, after relaxation of the cell and atoms in r²SCAN+D4, polymorph S10
state    atoms  volume (Å³ an atom)  space group  E (eV)        gap (eV)  moments (μB)
start 1  46     20.914               P1           -29993.72351  0.0       Ti +0.59,-0.15 Zr -0.06,-0.10,+0.09,-0.10

The primitive cell to which the supercells and wavevectors below refer, and its spins, polymorph S10
a =   3.0819   0.0001  -0.0001  (Å; length 3.082)
b =   0.0017   5.3333  -0.0018  (Å; length 5.333)
c =   0.0832   0.2283  58.5293  (Å; length 58.530)
element  fractional position   moment (μB)
Ti       0.4637 0.7369 0.9432  +0.59


The order that is called the lowest from here on, polymorph S10
uu in 100/011/002

Heisenberg fit, E = −Σ J s·s′ over pairs of unit spins within 13.5 Å, polymorph S10: 3 orders, rms energy 28.697 meV, rms miss of an order that is left out 20.277 meV
pair   distance (Å)  pairs a cell  J (meV)         error (meV)
Ti–Ti  3.08–3.08     1             9.110           5.592
Ti–Ti  5.33–5.33     1             not determined
Ti–Ti  6.16–6.16     3             not determined
Ti–Ti  8.15–8.15     2             not determined
Ti–Ti  9.25–9.25     1             not determined
Ti–Ti  10.67–10.68   3             not determined
Ti–Ti  11.10–11.10   2             not determined
Ti–Ti  12.32–12.33   3             not determined
Ti–Ti  13.43–13.43   2             not determined




No Monte Carlo for polymorph S10, as the fit doesn't determine the couplings: it has under four orders
range of the orders' energies, a spin, over k_B (K): 371

The lowest order after its own relaxation in r²SCAN+D4, polymorph S10. A supercell has its own k-mesh, so this energy doesn't compare with the primitive cell's
state         atoms  volume (Å³ an atom)  space group  E (eV)        gap (eV)  moments (μB)
lowest order  92     20.93                P1           -59987.48252  0.0       Ti +0.58,-0.14,+0.58,-0.14 Zr -0.05,-0.10,+0.08,-0.10,-0.05,-0.10,+0.08,-0.10



Our DFT code, the lowest of the runs with spin–orbit coupling, polymorph S10. Fully relativistic potentials give this energy a zero of its own
Magnetization: |M| = 0.6084 μB,  M = (+0.0001, -0.6084, -0.0002) μB
E sigma→0 (E₀):  -59942.728249 eV

On the structure relaxed in r2SCAN+D4, polymorph S10 (92 atoms, P1, 20.93 Å³ an atom). The gaps are between the points of a coarse k-mesh, and so are upper limits
method and order         E (eV)        gap (eV)  net moment (μB)  moments (μB)
r2SCAN+D4, lowest order  -59987.24652  0.0       0.36             Ti +0.57,-0.13,+0.57,-0.13 Zr -0.06,-0.15,+0.10,-0.16,-0.06,-0.15,+0.10,-0.16
HSE06+D4, lowest order   -59863.70854  0.0       0.17             Ti +0.75,-0.26,+0.75,-0.26 Zr -0.05,-0.20,-0.03,-0.09,-0.05,-0.20,-0.03,-0.09

The lowest order's own cell after that relaxation, and its moments over 0.3 μB, polymorph S10
a =  -3.0819   0.0000   0.0011  (Å; length 3.082)
b =   0.0031  10.6675  -0.0273  (Å; length 10.668)
c =  -0.0628   5.2357 -58.5839  (Å; length 58.817)
element  fractional position   moment (μB)
Ti       0.5375 0.8383 0.0565  +0.58
Ti       0.5375 0.3383 0.0565  +0.58

Starting structure, polymorph S46, as r²SCAN+rVV10 relaxed it
atoms  volume (Å³ an atom)
46     20.770

The state that goes on, after relaxation of the cell and atoms in r²SCAN+D4, polymorph S46
state    atoms  volume (Å³ an atom)  space group  E (eV)        gap (eV)  moments (μB)
start 1  46     20.848               P1           -29993.35435  0.0       Ti +0.10,+0.01 Zr +0.24,+0.22,+0.14,-0.01

The lowest order after its own relaxation in r²SCAN+D4, polymorph S46
state         atoms  volume (Å³ an atom)  space group  E (eV)        gap (eV)  moments (μB)
lowest order  46     20.848               P1           -29993.36953  0.0       Ti +0.10,+0.00 Zr +0.25,+0.22,+0.17,-0.17



Our DFT code, the lowest of the runs with spin–orbit coupling, polymorph S46. Fully relativistic potentials give this energy a zero of its own
Magnetization: |M| = 1.0508 μB,  M = (+1.0508, -0.0000, +0.0000) μB
E sigma→0 (E₀):  -29971.017610 eV

On the structure relaxed in r2SCAN+D4, polymorph S46 (46 atoms, P1, 20.848 Å³ an atom). The gaps are between the points of a coarse k-mesh, and so are upper limits
method and order         E (eV)        gap (eV)  net moment (μB)  moments (μB)
r2SCAN+D4, lowest order  -29993.45862  0.0       0.75             Zr +0.18,+0.18,+0.17,-0.17
HSE06+D4, lowest order   -29931.49386  0.0       0.4              Ti -0.11,+0.00 Zr +0.18,+0.20,+0.17,-0.17
